# Thermodynamic integration for F1-1: LiInAgAuI6

Its self-consistent runs, the preliminary ones and those for corrections included. Energies and band edges depend on the cutoff and k-points, and different programs and functionals share no zero
| Program | Functional | Cutoff (eV) | Cell | Å³/atom | k-points | Energy (eV) | Pressure (GPa) | Largest force (eV/Å) |
| --- | --- | --- | --- | --- | --- | --- | --- | --- |
| VASP | r2scan+rvv10 | 600 | Li2Ag2Au2In2I12 | 37.026 | 7 | −492.61090 | −0.033 | 0.0133 |
| VASP | r2scan+rvv10 | 600 | Li4Ag4Au4In4I24 | 58.813 | 3 | −965.22574 | −1.022 | 2.5509 |
| VASP | r2scan+rvv10 | 600 | Li4Ag4Au4In4I24 | 48.317 | 3 | −971.12312 | −0.252 | 2.8411 |
| VASP | r2scan+rvv10 | 600 | Li2Ag2Au2In2I12 | 41.314 | 4 | −490.33927 | 0.653 | 2.0135 |
| VASP | r2scan+rvv10 | 600 | Li4Ag4Au4In4I24 | 40.525 | 2 | −979.29039 | −0.398 | 2.2193 |
| VASP | r2scan+rvv10 | 600 | Li4Ag4Au4In4I24 | 39.976 | 3 | −979.09360 | −1.134 | 1.5865 |
| VASP | r2scan+rvv10 | 600 | Li4Ag4Au4In4I24 | 50.338 | 3 | −967.05183 | −0.772 | 3.5564 |
| VASP | r2scan+rvv10 | 600 | Li2Ag2Au2In2I12 | 41.069 | 4 | −491.13050 | −0.609 | 1.6398 |
| VASP | r2scan+rvv10 | 600 | Li4Ag4Au4In4I24 | 48.627 | 2 | −970.07403 | 0.149 | 3.4014 |
| VASP | r2scan+rvv10 | 600 | Li4Ag4Au4In4I24 | 48.479 | 3 | −967.21144 | −0.985 | 2.5935 |
| VASP | r2scan+rvv10 | 600 | Li4Ag4Au4In4I24 | 45.811 | 3 | −975.93633 | −0.605 | 2.4158 |
| VASP | r2scan+rvv10 | 600 | Li2Ag2Au2In2I12 | 59.069 | 4 | −483.50693 | −0.460 | 2.3133 |
| VASP | r2scan+rvv10 | 600 | Li4Ag4Au4In4I24 | 53.139 | 2 | −969.96760 | 0.241 | 2.9812 |
| VASP | r2scan+rvv10 | 600 | Li4Ag4Au4In4I24 | 60.001 | 3 | −962.99657 | −0.752 | 2.4263 |
| VASP | r2scan+rvv10 | 600 | Li4Ag4Au4In4I24 | 35.648 | 3 | −983.26505 | 1.013 | 1.8712 |
